# A search for the voltage window for F1-1: AlAg10B5Se6S8

Its self-consistent runs, the preliminary ones and those for corrections included. Energies and band edges depend on the cutoff and k-points, and different programs and functionals share no zero
| Program | Functional | Cutoff (eV) | Cell | Å³/atom | k-points | Energy (eV) | Pressure (GPa) | Largest force (eV/Å) |
| --- | --- | --- | --- | --- | --- | --- | --- | --- |
| VASP | r2scan+rvv10 (spin) | 500 | Ag8Se4 | 20.184 | 10 | −208.00235 |  | 0.0681 |
| VASP | r2scan+rvv10 | 600 | Ag8Se4 | 19.681 | 12 | −208.23296 | 0.037 | 0.0096 |
| VASP | r2scan+rvv10 (spin) | 500 | Ag8Se4 | 19.681 | 24 | −208.08990 |  | 0.0085 |
| VASP | r2scan+rvv10 | 500 | Ag8Se4 | 19.681 | 24 | −208.08989 |  | 0.0120 |
| VASP | r2scan+rvv10 | 600 | Ag8Se4 | 19.681 | 48 | −208.24038 | 0.020 | 0.0089 |
| VASP | r2scan+rvv10 (spin) | 500 | B16S24 | 23.506 | 5 | −323.49082 |  | 0.0999 |
| VASP | r2scan+rvv10 | 600 | B16S24 | 19.635 | 4 | −324.35520 | 0.008 | 0.0024 |
| VASP | r2scan+rvv10 | 600 | B16S24 | 19.640 | 4 | −324.35700 | 0.004 | 0.0013 |
| VASP | r2scan+rvv10 | 600 | B16S24 | 19.640 | 12 | −324.35863 | 0.064 | 0.0032 |
| VASP | r2scan+rvv10 (spin) | 500 | Al2Ag2S4 | 21.269 | 8 | −89.36711 |  | 0.0320 |
| VASP | r2scan+rvv10 | 600 | Al2Ag2S4 | 20.979 | 5 | −89.34473 | −0.000 | 0.0049 |
| VASP | r2scan+rvv10 | 600 | Al2Ag2S4 | 20.979 | 20 | −89.42156 | −0.012 | 0.0684 |
| VASP | r2scan+rvv10 (spin) | 500 | Al2Ag2Se4 | 24.587 | 6 | −113.18006 |  | 0.0151 |
| VASP | r2scan+rvv10 | 600 | Al2Ag2Se4 | 24.345 | 5 | −113.10797 | −0.010 | 0.0080 |
| VASP | r2scan+rvv10 | 600 | Al2Ag2Se4 | 24.345 | 18 | −113.23320 | −0.107 | 0.0951 |
| VASP | r2scan+rvv10 (spin) | 500 | Ag4Se8 | 23.094 | 4 | −189.14638 |  | 0.0921 |
| VASP | r2scan+rvv10 | 600 | Ag4Se8 | 22.691 | 6 | −189.28169 | 0.010 | 0.0085 |
| VASP | r2scan+rvv10 (spin) | 500 | Ag4Se8 | 22.691 | 11 | −189.36028 |  | 0.0397 |
| VASP | r2scan+rvv10 | 500 | Ag4Se8 | 22.691 | 11 | −189.36028 |  | 0.0387 |
| VASP | r2scan+rvv10 | 600 | Ag4Se8 | 22.691 | 22 | −189.40894 | −0.040 | 0.0015 |
| VASP | r2scan+rvv10 (spin) | 500 | B6S6 | 14.731 | 13 | −96.71767 |  | 0.1510 |
| VASP | r2scan+rvv10 | 600 | B6S6 | 14.139 | 9 | −96.72981 | 0.047 | 0.0181 |
| VASP | r2scan+rvv10 | 600 | B6S6 | 14.139 | 36 | −96.77684 | 0.064 | 0.0372 |
| VASP | r2scan+rvv10 (spin) | 500 | Li4Al4S8 | 20.094 | 8 | −129.11939 |  | 0.0347 |
| VASP | r2scan+rvv10 | 600 | Li4Al4S8 | 19.639 | 6 | −129.11612 | 0.011 | 0.0176 |
| VASP | r2scan+rvv10 | 600 | Li4Al4S8 | 19.639 | 20 | −129.16905 | −0.072 | 0.0237 |
| VASP | r2scan+rvv10 (spin) | 500 | S4B2Li2 | 14.875 | 12 | −61.51822 |  | 0.0056 |
| VASP | r2scan+rvv10 | 600 | S4B2Li2 | 14.612 | 6 | −61.54248 | −0.017 | 0.0012 |
| VASP | r2scan+rvv10 | 600 | S4B2Li2 | 14.612 | 27 | −61.53799 | 0.008 | 0.0041 |
